# A search for the full decomposition for F1-1: V3Sn5ClO12

Its self-consistent runs, the preliminary ones and those for corrections included. Energies and band edges depend on the cutoff and k-points, and different programs and functionals share no zero
| Program | Functional | Cutoff (eV) | Cell | Å³/atom | k-points | Energy (eV) | Pressure (GPa) | Largest force (eV/Å) |
| --- | --- | --- | --- | --- | --- | --- | --- | --- |
| VASP | r2scan+rvv10 (spin) | 500 | Sn4Cl8 | 27.847 | 8 | −157.57298 |  | 0.0579 |
| VASP | r2scan+rvv10 | 600 | Sn4Cl8 | 26.210 | 6 | −157.63225 | 0.088 | 0.0108 |
| VASP | r2scan+rvv10 | 600 | Sn4Cl8 | 26.210 | 20 | −157.66749 | 0.078 | 0.0360 |
| VASP | r2scan+rvv10 (spin) | 500 | Sn2O4 | 12.091 | 15 | −83.33456 |  | 0.0493 |
| VASP | r2scan+rvv10 | 600 | Sn2O4 | 12.022 | 12 | −83.33614 | −0.017 | 0.0026 |
| VASP | r2scan+rvv10 | 600 | Sn2O4 | 12.022 | 42 | −83.34061 | 0.068 | 0.0047 |
| VASP | r2scan+rvv10 (spin) | 500 | V6O10 | 10.182 | 12 | −196.06986 |  | 0.2201 |
| VASP | r2scan+rvv10 (spin) | 600 | V6O10 | 10.033 | 21 | −196.24395 | 0.038 | 0.0096 |
| VASP | r2scan+rvv10 | 500 | V6O10 | 10.033 | 31 | −192.45354 |  | 0.8273 |
| VASP | r2scan+rvv10 (spin) | 500 | V6O10 | 10.033 | 31 | −196.14934 |  | 0.0194 |
| VASP | r2scan+rvv10 (spin) | 500 | V6O10 | 10.033 | 31 | −195.53276 |  | 0.4488 |
| VASP | r2scan+rvv10 (spin) | 500 | V6O10 | 10.033 | 31 | −195.33160 |  | 0.2623 |
| VASP | r2scan+rvv10 (spin) | 500 | V6O10 | 10.033 | 31 | −195.69936 |  | 0.7804 |
| VASP | r2scan+rvv10 (spin) | 500 | V12O20 | 10.033 | 31 | −391.61152 |  | 0.6933 |
| VASP | r2scan+rvv10 (spin) | 500 | V6O10 | 10.033 | 39 | −196.15126 |  | 0.0219 |
| VASP | r2scan+rvv10 (spin) | 500 | V12O20 | 10.033 | 18 | −391.33540 |  | 0.1558 |
| VASP | r2scan+rvv10 (spin) | 600 | V12O20 | 10.061 | 10 | −392.02494 | −0.029 | 0.0279 |
| VASP | r2scan+rvv10 (spin) | 600 | V12O20 | 10.061 | 82 | −392.02478 | −0.009 | 0.0290 |
| VASP | r2scan+rvv10 (spin) | 600 | V6O10 | 10.033 | 93 | −196.24256 | 0.086 | 0.0223 |
| VASP | r2scan+rvv10 (spin) | 500 | V1Cl2 | 23.283 | 12 | −32.47643 |  | 0.0186 |
| VASP | r2scan+rvv10 (spin) | 600 | V1Cl2 | 21.548 | 12 | −32.51724 | 0.001 | 0.0000 |
| VASP | r2scan+rvv10 (spin) | 600 | V1Cl2 | 21.509 | 12 | −32.51723 | 0.005 | 0.0009 |
| VASP | r2scan+rvv10 | 500 | V1Cl2 | 21.509 | 17 | −30.47565 |  | 0.1478 |
| VASP | r2scan+rvv10 (spin) | 500 | V1Cl2 | 21.509 | 17 | −32.49703 |  | 0.0064 |
| VASP | r2scan+rvv10 (spin) | 500 | V2Cl4 | 21.509 | 25 | −65.06702 |  | 0.1056 |
| VASP | r2scan+rvv10 (spin) | 500 | V1Cl2 | 21.509 | 24 | −32.49769 |  | 0.0065 |
| VASP | r2scan+rvv10 (spin) | 500 | V2Cl4 | 21.509 | 10 | −64.99311 |  | 0.0040 |
| VASP | r2scan+rvv10 (spin) | 500 | V2Cl4 | 21.509 | 28 | −65.06648 |  | 0.1037 |
| VASP | r2scan+rvv10 (spin) | 500 | V4Cl8 | 21.509 | 13 | −130.13435 |  | 0.1043 |
| VASP | r2scan+rvv10 (spin) | 600 | V2Cl4 | 21.083 | 9 | −65.14301 | 0.014 | 0.0012 |
| VASP | r2scan+rvv10 (spin) | 500 | Sn1V2 | 15.977 | 18 | −56.23534 |  | 0.0255 |
| VASP | r2scan+rvv10 | 600 | Sn1V2 | 15.540 | 20 | −56.28686 | 0.036 | 0.0365 |
| VASP | r2scan+rvv10 (spin) | 500 | Sn1V2 | 15.540 | 60 | −56.23046 |  | 0.0287 |
| VASP | r2scan+rvv10 | 500 | Sn1V2 | 15.540 | 60 | −56.23046 |  | 0.0264 |
| VASP | r2scan+rvv10 (spin) | 500 | Sn1V2 | 15.540 | 60 | −56.39022 |  | 0.4703 |
| VASP | r2scan+rvv10 (spin) | 500 | Sn2V4 | 15.540 | 62 | −112.46145 |  | 0.0107 |
| VASP | r2scan+rvv10 | 500 | Sn1V2 | 15.540 | 65 | −56.23092 |  | 0.0087 |
| VASP | r2scan+rvv10 (spin) | 500 | Sn2V4 | 15.540 | 40 | −112.58617 |  | 0.2279 |
| VASP | r2scan+rvv10 (spin) | 500 | Sn2V4 | 15.540 | 40 | −112.46037 |  | 0.0265 |
| VASP | r2scan+rvv10 (spin) | 500 | Sn2V4 | 15.540 | 86 | −112.46175 |  | 0.0115 |
| VASP | r2scan+rvv10 (spin) | 600 | Sn1V2 | 16.301 | 18 | −56.48627 | 0.031 | 0.0297 |
| VASP | r2scan+rvv10 (spin) | 600 | Sn1V2 | 16.301 | 48 | −56.49138 | −0.062 | 0.0168 |
| VASP | r2scan+rvv10 (spin) | 500 | Sn1V2 | 16.301 | 60 | −56.15185 |  | 0.4297 |
| VASP | r2scan+rvv10 (spin) | 500 | Sn1V2 | 16.301 | 60 | −56.45286 |  | 0.0092 |
| VASP | r2scan+rvv10 (spin) | 500 | Sn2V4 | 16.301 | 62 | −112.30568 |  | 0.4828 |
| VASP | r2scan+rvv10 (spin) | 500 | Sn1V2 | 16.301 | 65 | −56.15302 |  | 0.4852 |
| VASP | r2scan+rvv10 (spin) | 500 | Sn2V4 | 16.301 | 40 | −112.58350 |  | 0.2569 |
| VASP | r2scan+rvv10 (spin) | 500 | V1Cl2 | 23.899 | 10 | −32.46482 |  | 0.0207 |
| VASP | r2scan+rvv10 (spin) | 600 | V1Cl2 | 21.766 | 8 | −32.51524 | −0.018 | 0.0000 |
| VASP | r2scan+rvv10 (spin) | 600 | V1Cl2 | 21.691 | 8 | −32.51541 | 0.024 | 0.0019 |
| VASP | r2scan+rvv10 | 500 | V1Cl2 | 21.691 | 10 | −30.44333 |  | 0.1813 |
| VASP | r2scan+rvv10 (spin) | 500 | V1Cl2 | 21.691 | 10 | −32.49519 |  | 0.0103 |
| VASP | r2scan+rvv10 (spin) | 500 | V2Cl4 | 21.691 | 13 | −65.06285 |  | 0.1037 |
| VASP | r2scan+rvv10 (spin) | 500 | V2Cl4 | 21.691 | 8 | −64.99159 |  | 0.0065 |
| VASP | r2scan+rvv10 (spin) | 500 | V1Cl2 | 21.691 | 16 | −32.49540 |  | 0.0106 |
| VASP | r2scan+rvv10 (spin) | 500 | V2Cl4 | 21.691 | 21 | −65.06386 |  | 0.1074 |
| VASP | r2scan+rvv10 (spin) | 500 | V1Cl2 | 21.691 | 20 | −32.49519 |  | 0.0105 |
| VASP | r2scan+rvv10 (spin) | 500 | V4Cl8 | 21.691 | 21 | −130.12730 |  | 0.1062 |
| VASP | r2scan+rvv10 (spin) | 500 | V1Cl2 | 21.691 | 35 | −32.49541 |  | 0.0106 |
| VASP | r2scan+rvv10 (spin) | 600 | V2Cl4 | 21.175 | 11 | −65.14164 | 0.006 | 0.0028 |
| VASP | r2scan+rvv10 (spin) | 500 | V3Sn3 | 19.803 | 12 | −120.82687 |  | 0.0000 |
| VASP | r2scan+rvv10 (spin) | 600 | V3Sn3 | 19.595 | 12 | −120.88565 | 0.002 | 0.0000 |
| VASP | r2scan+rvv10 | 500 | V3Sn3 | 19.595 | 28 | −120.83564 |  | 0.0000 |
| VASP | r2scan+rvv10 (spin) | 500 | V3Sn3 | 19.595 | 28 | −120.83575 |  | 0.0000 |
| VASP | r2scan+rvv10 (spin) | 500 | V3Sn3 | 19.595 | 28 | −120.83252 |  | 0.0000 |
| VASP | r2scan+rvv10 (spin) | 500 | V3Sn3 | 19.595 | 52 | −121.04676 |  | 0.0442 |
| VASP | r2scan+rvv10 (spin) | 500 | V6Sn6 | 19.595 | 21 | −241.68133 |  | 0.0000 |
| VASP | r2scan+rvv10 (spin) | 500 | V3Sn3 | 19.595 | 35 | −120.83993 |  | 0.0000 |
| VASP | r2scan+rvv10 (spin) | 500 | V3Sn3 | 19.595 | 35 | −120.83714 |  | 0.0000 |
| VASP | r2scan+rvv10 (spin) | 500 | V6Sn6 | 19.595 | 34 | −241.78326 |  | 0.1006 |
| VASP | r2scan+rvv10 (spin) | 500 | V6Sn6 | 19.595 | 32 | −241.87424 |  | 0.3596 |
| VASP | r2scan+rvv10 (spin) | 600 | V3Sn3 | 20.304 | 21 | −121.14620 | 0.007 | 0.0004 |
| VASP | r2scan+rvv10 (spin) | 600 | V3Sn3 | 20.304 | 72 | −121.15149 | −0.030 | 0.0177 |
